# A search under pressure: BeCr2Pt2F12

DFT here is VASP in r²SCAN+rVV10.

S10 at 5 GPa, as DFT relaxed it:
P1; a 4.410, b 4.700, c 18.261, α 93.3, β 91.3, γ 90.0
Be 0.860 0.955 0.944
Be 0.360 0.297 0.942
Cr 0.183 0.074 0.727
Cr 0.904 0.971 0.285
Cr 0.387 0.448 0.213
Cr 0.693 0.587 0.799
Pt 0.044 0.374 0.506
Pt 0.799 0.543 0.075
Pt 0.671 0.078 0.569
Pt 0.417 0.049 0.442
F 0.157 0.645 0.287
F 0.653 0.300 0.286
F 0.944 0.258 0.801
F 0.442 0.916 0.799
F 0.126 0.126 0.208
F 0.636 0.781 0.216
F 0.432 0.405 0.726
F 0.928 0.748 0.726
F 0.706 0.835 0.367
F 0.917 0.240 0.661
F 0.395 0.417 0.575
F 0.898 0.731 0.573
F 0.191 0.699 0.438
F 0.693 0.385 0.436
F 0.454 0.440 0.872
F 0.615 0.260 0.137
F 0.438 0.490 0.010
F 0.016 0.247 0.940
F 0.939 0.764 0.876
F 0.153 0.625 0.141
F 0.387 0.897 0.646
F 0.174 0.168 0.349
F 0.980 0.836 0.016
F 0.517 0.005 0.947
Be has 4 F at 1.53–1.54 Å; Cr has 6 F at 1.86–1.91 Å; Pt has 4 F at 1.92–2.13 Å; Pt–Pt contacts of 2.50–2.54 Å.

VASP's OSZICAR for S10 at 5 GPa, and the stress from its OUTCAR, to which the script adds a correction for the finite basis (the Pulay stress):
       N       E                     dE             d eps       ncg     rms          rms(c)
DAV:   1     0.904513849684E+04    0.90451E+04   -0.15133E+05 21992   0.226E+03
DAV:   2     0.128645402723E+04   -0.77587E+04   -0.73781E+04 26680   0.123E+03
DAV:   3    -0.338786166709E+03   -0.16252E+04   -0.15082E+04 36376   0.642E+02
DAV:   4    -0.570757916365E+03   -0.23197E+03   -0.21391E+03 39640   0.307E+02
DAV:   5    -0.598945480804E+03   -0.28188E+02   -0.26434E+02 39664   0.917E+01
DAV:   6    -0.603458335948E+03   -0.45129E+01   -0.42336E+01 39504   0.392E+01    0.143E+02
DAV:   7    -0.436737060338E+03    0.16672E+03   -0.83457E+01 36160   0.714E+01    0.883E+01
DAV:   8    -0.429463650024E+03    0.72734E+01   -0.68251E+01 37552   0.650E+01    0.481E+01
DAV:   9    -0.431227219026E+03   -0.17636E+01   -0.87180E+00 39280   0.192E+01    0.426E+01
DAV:  10    -0.431174681729E+03    0.52537E-01   -0.21513E+00 37568   0.175E+01    0.152E+01
DAV:  11    -0.429989415318E+03    0.11853E+01   -0.42830E+00 37384   0.303E+01    0.648E+00
DAV:  12    -0.430042820944E+03   -0.53406E-01   -0.92363E-01 39032   0.505E+00    0.364E+00
DAV:  13    -0.430033327439E+03    0.94935E-02   -0.97820E-02 37592   0.280E+00    0.255E+00
DAV:  14    -0.430026982720E+03    0.63447E-02   -0.54927E-02 35968   0.171E+00    0.221E+00
DAV:  15    -0.430016820428E+03    0.10162E-01   -0.15223E-02 38128   0.204E+00    0.102E+00
DAV:  16    -0.430014306266E+03    0.25142E-02   -0.77170E-03 37776   0.676E-01    0.645E-01
DAV:  17    -0.430012554771E+03    0.17515E-02   -0.12715E-03 38488   0.472E-01    0.474E-01
DAV:  18    -0.430010874259E+03    0.16805E-02   -0.78974E-04 37096   0.571E-01    0.142E-01
DAV:  19    -0.430010172471E+03    0.70179E-03   -0.24261E-03 36952   0.494E-01    0.914E-02
DAV:  20    -0.430009918587E+03    0.25388E-03   -0.11335E-03 35752   0.284E-01    0.101E-01
DAV:  21    -0.430009898283E+03    0.20305E-04   -0.51133E-04 29384   0.155E-01    0.806E-02
DAV:  22    -0.430009881940E+03    0.16343E-04   -0.91008E-05 22704   0.726E-02    0.725E-02
DAV:  23    -0.430009821556E+03    0.60384E-04   -0.14524E-05 14632   0.797E-02    0.464E-02
DAV:  24    -0.430009752770E+03    0.68786E-04   -0.23584E-04 29512   0.192E-01    0.301E-02
DAV:  25    -0.430009764571E+03   -0.11801E-04   -0.15892E-04 30352   0.773E-02    0.210E-02
DAV:  26    -0.430009761743E+03    0.28278E-05   -0.53106E-06 14464   0.307E-02
   1 F= -.43000976E+03 E0= -.43000976E+03  d E =-.544752E-05  mag=    11.9996
  in kB      41.44805    40.79268    40.51832     0.13645    -0.01806    -0.27813
  external pressure =       40.92 kB  Pullay stress =        0.00 kB

S1 at 5 GPa, as DFT relaxed it:
C2; a 24.288, b 3.768, c 8.511, α 90.0, β 93.7, γ 90.0
Be 2b 0.000 0.403 0.500
Be 2a 0.000 0.401 0.000
Cr 4c 0.413 0.143 0.734
Cr 4c 0.413 0.659 0.234
Pt 4c 0.195 0.936 0.036
Pt 4c 0.195 0.449 0.537
F 4c 0.343 0.125 0.818
F 4c 0.266 0.729 0.113
F 4c 0.377 0.163 0.529
F 4c 0.411 0.643 0.732
F 4c 0.123 0.158 0.971
F 4c 0.451 0.671 0.435
F 4c 0.481 0.136 0.637
F 4c 0.343 0.635 0.319
F 4c 0.267 0.248 0.612
F 4c 0.411 0.158 0.231
F 4c 0.451 0.134 0.935
F 4c 0.481 0.669 0.136
Be has 4 F at 1.55 Å; Cr has 6 F at 1.88–1.90 Å; Pt has 4 F at 1.97–1.98 Å.

VASP's OSZICAR for S1 at 5 GPa, and the stress from its OUTCAR, to which the script adds a correction for the finite basis (the Pulay stress):
       N       E                     dE             d eps       ncg     rms          rms(c)
DAV:   1     0.902595568471E+04    0.90260E+04   -0.15104E+05 15248   0.223E+03
DAV:   2     0.128939726008E+04   -0.77366E+04   -0.73619E+04 18568   0.122E+03
DAV:   3    -0.330457604521E+03   -0.16199E+04   -0.15057E+04 25224   0.640E+02
DAV:   4    -0.565893786978E+03   -0.23544E+03   -0.21661E+03 27424   0.308E+02
DAV:   5    -0.594861297006E+03   -0.28968E+02   -0.27059E+02 27488   0.908E+01
DAV:   6    -0.599552036870E+03   -0.46907E+01   -0.43618E+01 27392   0.398E+01    0.137E+02
DAV:   7    -0.434346228081E+03    0.16521E+03   -0.80650E+01 24824   0.722E+01    0.885E+01
DAV:   8    -0.428365038066E+03    0.59812E+01   -0.58223E+01 25976   0.623E+01    0.500E+01
DAV:   9    -0.429957727896E+03   -0.15927E+01   -0.86559E+00 27104   0.199E+01    0.415E+01
DAV:  10    -0.429951560019E+03    0.61679E-02   -0.21795E+00 25056   0.175E+01    0.115E+01
DAV:  11    -0.429174199296E+03    0.77736E+00   -0.32795E+00 26384   0.223E+01    0.111E+01
DAV:  12    -0.429204544435E+03   -0.30345E-01   -0.57883E-01 26936   0.382E+00    0.478E+00
DAV:  13    -0.429193701738E+03    0.10843E-01   -0.66239E-02 26128   0.211E+00    0.359E+00
DAV:  14    -0.429190691609E+03    0.30101E-02   -0.33271E-02 26184   0.139E+00    0.229E+00
DAV:  15    -0.429182379836E+03    0.83118E-02   -0.14456E-02 26568   0.189E+00    0.123E+00
DAV:  16    -0.429182138670E+03    0.24117E-03   -0.47733E-03 25896   0.418E-01    0.605E-01
DAV:  17    -0.429182164748E+03   -0.26078E-04   -0.74964E-04 25168   0.296E-01    0.533E-01
DAV:  18    -0.429181969664E+03    0.19508E-03   -0.36173E-04 23624   0.224E-01    0.189E-01
DAV:  19    -0.429181911115E+03    0.58549E-04   -0.33529E-04 22976   0.136E-01    0.117E-01
DAV:  20    -0.429181871010E+03    0.40105E-04   -0.30809E-05 11336   0.778E-02    0.493E-02
DAV:  21    -0.429181864471E+03    0.65392E-05   -0.12903E-04 19392   0.769E-02    0.338E-02
DAV:  22    -0.429181866300E+03   -0.18285E-05   -0.22412E-05 11008   0.476E-02
   1 F= -.42918187E+03 E0= -.42918187E+03  d E =-.249541E-65  mag=    12.0006
  in kB      41.38184    41.18770    40.76812    -0.00000    -0.00000     0.14585
  external pressure =       41.11 kB  Pullay stress =        0.00 kB

S6 at 5 GPa, as DFT relaxed it:
C2; a 8.507, b 3.768, c 12.596, α 90.0, β 105.9, γ 90.0
Be 2a 0.000 0.000 0.000
Cr 4c 0.820 0.245 0.174
Pt 4c 0.842 0.535 0.611
F 4c 0.975 0.222 0.313
F 4c 0.846 0.330 0.467
F 4c 0.652 0.253 0.245
F 4c 0.820 0.745 0.179
F 4c 0.984 0.233 0.098
F 4c 0.655 0.267 0.037
Be has 4 F at 1.55 Å; Cr has 6 F at 1.88–1.90 Å; Pt has 4 F at 1.97–1.98 Å.

VASP's OSZICAR for S6 at 5 GPa, and the stress from its OUTCAR, to which the script adds a correction for the finite basis (the Pulay stress):
       N       E                     dE             d eps       ncg     rms          rms(c)
DAV:   1     0.408486943864E+04    0.40849E+04   -0.80510E+04 19538   0.221E+03
DAV:   2     0.455403194163E+03   -0.36295E+04   -0.34590E+04 24483   0.123E+03
DAV:   3    -0.228536050916E+03   -0.68394E+03   -0.64179E+03 32278   0.569E+02
DAV:   4    -0.296112843163E+03   -0.67577E+02   -0.64252E+02 34016   0.209E+02
DAV:   5    -0.299942196104E+03   -0.38294E+01   -0.35649E+01 32136   0.388E+01
DAV:   6    -0.300347661077E+03   -0.40546E+00   -0.38851E+00 33680   0.123E+01    0.977E+01
DAV:   7    -0.217219638130E+03    0.83128E+02   -0.45404E+01 29528   0.720E+01    0.629E+01
DAV:   8    -0.214291897782E+03    0.29277E+01   -0.26551E+01 32368   0.597E+01    0.363E+01
DAV:   9    -0.214914519706E+03   -0.62262E+00   -0.34884E+00 32936   0.170E+01    0.284E+01
DAV:  10    -0.214756914627E+03    0.15761E+00   -0.15261E+00 29888   0.247E+01    0.965E+00
DAV:  11    -0.214586312718E+03    0.17060E+00   -0.12933E+00 32368   0.160E+01    0.593E+00
DAV:  12    -0.214593925800E+03   -0.76131E-02   -0.21691E-01 31936   0.324E+00    0.221E+00
DAV:  13    -0.214584222869E+03    0.97029E-02   -0.37966E-02 31392   0.300E+00    0.240E+00
DAV:  14    -0.214583352405E+03    0.87046E-03   -0.10949E-02 30352   0.715E-01    0.159E+00
DAV:  15    -0.214580384411E+03    0.29680E-02   -0.52402E-03 31384   0.115E+00    0.690E-01
DAV:  16    -0.214580173918E+03    0.21049E-03   -0.16878E-03 29048   0.368E-01    0.366E-01
DAV:  17    -0.214580084697E+03    0.89221E-04   -0.38208E-04 32800   0.214E-01    0.195E-01
DAV:  18    -0.214579997464E+03    0.87233E-04   -0.20458E-04 26864   0.126E-01    0.119E-01
DAV:  19    -0.214579962946E+03    0.34518E-04   -0.46662E-05 21976   0.120E-01    0.318E-02
DAV:  20    -0.214579960235E+03    0.27109E-05   -0.97384E-05 27976   0.793E-02    0.213E-02
DAV:  21    -0.214579960025E+03    0.21019E-06   -0.13838E-05 14440   0.431E-02
   1 F= -.21457996E+03 E0= -.21457996E+03  d E =-.921708E-18  mag=     6.0004
  in kB      40.48488    41.12932    41.21516     0.00000     0.00000    -0.13399
  external pressure =       40.94 kB  Pullay stress =        0.00 kB

Pt at 5 GPa, as DFT relaxed it:
Fm-3m; a 3.907, b 3.907, c 3.907, α 90.0, β 90.0, γ 90.0
Pt 4b 0.500 0.000 0.000
Pt has 12 neighbours at 2.76 Å.

VASP's OSZICAR for Pt at 5 GPa, and the stress from its OUTCAR, to which the script adds a correction for the finite basis (the Pulay stress):
       N       E                     dE             d eps       ncg     rms          rms(c)
DAV:   1    -0.510620920802E+02   -0.51062E+02   -0.23233E-01  6280   0.560E+00    0.528E+00
DAV:   2    -0.510597423685E+02    0.23497E-02   -0.78758E-03  6952   0.927E-01    0.202E+00
DAV:   3    -0.510597405528E+02    0.18157E-05   -0.13671E-03  6704   0.337E-01    0.614E-01
DAV:   4    -0.510597732440E+02   -0.32691E-04   -0.99981E-05  6528   0.104E-01    0.599E-02
DAV:   5    -0.510597757412E+02   -0.24972E-05   -0.37172E-06  6856   0.201E-02    0.338E-02
DAV:   6    -0.510597788668E+02   -0.31256E-05   -0.12596E-06  6800   0.896E-03    0.319E-03
DAV:   7    -0.510597787372E+02    0.12961E-06   -0.34834E-08  3616   0.214E-03
   1 F= -.51059779E+02 E0= -.51056322E+02  d E =-.691248E-02
  in kB      36.88816    36.88816    36.88816     0.00000    -0.00000     0.00000
  external pressure =       36.89 kB  Pullay stress =        0.00 kB

PtF4 at 5 GPa, as DFT relaxed it:
Fdd2; a 9.068, b 9.458, c 5.300, α 90.0, β 90.0, γ 90.0
Pt 8a 0.750 0.250 0.753
F 16b 0.129 0.081 0.766
F 16b 0.878 0.170 0.025
Pt has 6 F at 1.88–2.00 Å.

VASP's OSZICAR for PtF4 at 5 GPa, and the stress from its OUTCAR, to which the script adds a correction for the finite basis (the Pulay stress):
       N       E                     dE             d eps       ncg     rms          rms(c)
DAV:   1    -0.139010572358E+03   -0.13901E+03   -0.19840E+00  9240   0.149E+01    0.409E+00
DAV:   2    -0.138976675723E+03    0.33897E-01   -0.17845E-01 10968   0.767E+00    0.136E+00
DAV:   3    -0.138979302393E+03   -0.26267E-02   -0.23986E-02 10784   0.178E+00    0.610E-01
DAV:   4    -0.138979596669E+03   -0.29428E-03   -0.19245E-03 10832   0.352E-01    0.386E-01
DAV:   5    -0.138979992319E+03   -0.39565E-03   -0.67252E-04 10776   0.298E-01    0.177E-01
DAV:   6    -0.138980044989E+03   -0.52670E-04   -0.20472E-04 10624   0.178E-01    0.104E-01
DAV:   7    -0.138980043415E+03    0.15741E-05   -0.93704E-06  6808   0.377E-02
   1 F= -.13898004E+03 E0= -.13898004E+03  d E =-.205828E-33
  in kB      43.55965    43.50108    43.35615     0.00000     0.00000     0.00000
  external pressure =       43.47 kB  Pullay stress =        0.00 kB

CrF3 at 5 GPa, as DFT relaxed it:
R-3c; a 4.677, b 4.677, c 13.201, α 90.0, β 90.0, γ 120.0
Cr 6b 0.333 0.667 0.167
F 18e 0.340 0.000 0.250
Cr has 6 F at 1.90 Å.

VASP's OSZICAR for CrF3 at 5 GPa, and the stress from its OUTCAR, to which the script adds a correction for the finite basis (the Pulay stress):
       N       E                     dE             d eps       ncg     rms          rms(c)
DAV:   1     0.162372062636E+04    0.16237E+04   -0.38702E+04 26960   0.238E+03
DAV:   2     0.156847584131E+03   -0.14669E+04   -0.13916E+04 28816   0.121E+03
DAV:   3    -0.948878085691E+02   -0.25174E+03   -0.23436E+03 39832   0.503E+02
DAV:   4    -0.112656972586E+03   -0.17769E+02   -0.17304E+02 39848   0.155E+02
DAV:   5    -0.113264096842E+03   -0.60712E+00   -0.59465E+00 38656   0.262E+01
DAV:   6    -0.113304529532E+03   -0.40433E-01   -0.39977E-01 39376   0.647E+00    0.253E+01
DAV:   7    -0.772092907266E+02    0.36095E+02   -0.19924E+01 33408   0.901E+01    0.156E+01
DAV:   8    -0.746479915702E+02    0.25613E+01   -0.19867E+01 40224   0.830E+01    0.115E+01
DAV:   9    -0.747250319506E+02   -0.77040E-01   -0.84164E-01 37592   0.228E+01    0.969E+00
DAV:  10    -0.747435759079E+02   -0.18544E-01   -0.11407E+00 32528   0.142E+01    0.337E+00
DAV:  11    -0.747903830577E+02   -0.46807E-01   -0.18159E-01 35384   0.923E+00    0.137E+00
DAV:  12    -0.747983433748E+02   -0.79603E-02   -0.28938E-02 38272   0.336E+00    0.406E-01
DAV:  13    -0.747994771702E+02   -0.11338E-02   -0.38494E-03 38400   0.174E+00    0.261E-01
DAV:  14    -0.747994959217E+02   -0.18752E-04   -0.10767E-03 39176   0.102E+00    0.463E-02
DAV:  15    -0.747995228934E+02   -0.26972E-04   -0.11339E-04 38096   0.133E-01    0.474E-02
DAV:  16    -0.747995236255E+02   -0.73206E-06   -0.15757E-05 27408   0.669E-02
   1 F= -.74799524E+02 E0= -.74799524E+02  d E =-.110176E-47  mag=     6.0000
  in kB      37.45461    37.45461    38.52942    -0.00000    -0.00000     0.00000
  external pressure =       37.81 kB  Pullay stress =        0.00 kB

BeF2 at 5 GPa, as DFT relaxed it:
C2/c; a 6.573, b 11.610, c 6.586, α 90.0, β 118.2, γ 90.0
Be 8f 0.288 0.406 0.049
Be 8f 0.185 0.362 0.568
F 8f 0.678 0.463 0.964
F 8f 0.244 0.350 0.822
F 4d 0.750 0.250 0.000
F 4e 0.000 0.147 0.750
F 8f 0.425 0.113 0.916
Be has 4 F at 1.51–1.55 Å.

VASP's OSZICAR for BeF2 at 5 GPa, and the stress from its OUTCAR, to which the script adds a correction for the finite basis (the Pulay stress):
       N       E                     dE             d eps       ncg     rms          rms(c)
DAV:   1    -0.163796580626E+03   -0.16380E+03   -0.34633E+00 10892   0.130E+01    0.142E+00
DAV:   2    -0.163748428518E+03    0.48152E-01   -0.11931E-01 12036   0.334E+00    0.662E-01
DAV:   3    -0.163741008888E+03    0.74196E-02   -0.39098E-02 11764   0.117E+00    0.360E-01
DAV:   4    -0.163741416050E+03   -0.40716E-03   -0.14092E-02 11860   0.120E+00    0.245E-01
DAV:   5    -0.163740100359E+03    0.13157E-02   -0.47010E-03 11908   0.568E-01    0.201E-02
DAV:   6    -0.163740153991E+03   -0.53632E-04   -0.13557E-04 12276   0.937E-02    0.172E-02
DAV:   7    -0.163740151221E+03    0.27697E-05   -0.56951E-06  6628   0.309E-02
   1 F= -.16374015E+03 E0= -.16374015E+03  d E =-.123534E-23
  in kB      43.97956    44.17286    44.19406    -0.00000    -0.00000     0.07435
  external pressure =       44.12 kB  Pullay stress =        0.00 kB
